# More states and competing phases in DFT: LuTa3SeBr22

DFT here is VASP in r²SCAN+rVV10.

TaBr5, as DFT relaxed it:
P-1; a 6.510, b 7.103, c 9.648, α 109.0, β 90.9, γ 116.2
Ta 2i 0.106 0.220 0.722
Br 2i 0.877 0.383 0.648
Br 2i 0.246 0.186 0.455
Br 2i 0.548 0.417 0.166
Br 2i 0.691 0.993 0.252
Br 2i 0.075 0.814 0.065
Ta has 6 Br at 2.42–2.71 Å.

The relaxation of TaBr5 on the coarser k-mesh, printed by the script:
step   energy/eV  volume/Å³  force/(eV/Å)  pressure/GPa  cycles
   1  -244.66267     400.85        0.0355        -0.588      10
   2  -244.69156    392.884        0.0383        -0.459      12
   3  -244.73139    375.964        0.0213        -0.085      12
   4  -244.73321    370.464        0.0067          0.06      10
   5  -244.73344    371.852        0.0019          0.01      14

VASP's OSZICAR for TaBr5, on the final 4×4×3 k-mesh:
       N       E                     dE             d eps       ncg     rms          rms(c)
DAV:   1    -0.245703773845E+03   -0.24570E+03   -0.32016E+00  3607   0.111E+01    0.554E+01
DAV:   2    -0.244728628163E+03    0.97515E+00   -0.12679E+00  3411   0.610E+00    0.308E+01
DAV:   3    -0.244905030058E+03   -0.17640E+00   -0.23099E-01  3518   0.338E+00    0.869E+00
DAV:   4    -0.244724221397E+03    0.18081E+00   -0.12327E-01  3922   0.213E+00    0.817E-01
DAV:   5    -0.244736661829E+03   -0.12440E-01   -0.41337E-02  3831   0.721E-01    0.787E-01
DAV:   6    -0.244736641311E+03    0.20518E-04   -0.19185E-03  4230   0.141E-01    0.471E-01
DAV:   7    -0.244736635683E+03    0.56278E-05   -0.43287E-04  4055   0.102E-01    0.476E-01
DAV:   8    -0.244736612742E+03    0.22941E-04   -0.14121E-04  3863   0.497E-02    0.132E-01
DAV:   9    -0.244736613015E+03   -0.27291E-06   -0.15482E-05  3832   0.166E-02
   1 F= -.24473661E+03 E0= -.24473661E+03  d E =-.121906E-14

SeBr, as DFT relaxed it:
Aea2; a 14.525, b 6.524, c 5.086, α 90.0, β 90.0, γ 90.0
Se 8b 0.449 0.869 0.182
Br 8b 0.168 0.435 0.505
Se has 1 Br at 2.41 Å; Se–Se contacts of 2.26 Å.

The relaxation of SeBr on the coarser k-mesh, printed by the script:
step   energy/eV  volume/Å³  force/(eV/Å)  pressure/GPa  cycles
   1  -109.61868    269.208        0.0409        -0.788       8
   2  -109.64526     263.85        0.0438        -0.685      10
   3  -109.69317     251.42        0.0346        -0.324      10
   4  -109.70752     238.16        0.0463         0.238      10
   5  -109.70865    240.973         0.004         0.012      10

VASP's OSZICAR for SeBr, on the final 6×6×2 k-mesh:
       N       E                     dE             d eps       ncg     rms          rms(c)
DAV:   1    -0.109727721883E+03   -0.10973E+03   -0.90685E-01  2096   0.605E+00    0.660E-01
DAV:   2    -0.109705909891E+03    0.21812E-01   -0.77260E-02  2472   0.170E+00    0.297E-01
DAV:   3    -0.109706907999E+03   -0.99811E-03   -0.22305E-02  2688   0.637E-01    0.174E-01
DAV:   4    -0.109707245555E+03   -0.33756E-03   -0.30308E-03  2424   0.308E-01    0.795E-02
DAV:   5    -0.109707244518E+03    0.10367E-05   -0.46691E-04  2448   0.168E-01    0.140E-02
DAV:   6    -0.109707251759E+03   -0.72414E-05   -0.13437E-04  2456   0.562E-02    0.113E-02
DAV:   7    -0.109707250111E+03    0.16488E-05   -0.88573E-06  2384   0.139E-02
   1 F= -.10970725E+03 E0= -.10970725E+03  d E =-.218935E-13

Ta2Se17Br12, as DFT relaxed it:
P-1; a 11.797, b 13.360, c 13.496, α 112.1, β 98.1, γ 99.1
Ta 2i 0.690 0.278 0.476
Ta 2i 0.848 0.720 0.988
Se 2i 0.489 0.829 0.983
Se 2i 0.334 0.913 0.971
Se 2i 0.345 0.027 0.157
Se 2i 0.279 0.900 0.228
Se 2i 0.457 0.840 0.254
Se 2i 0.398 0.655 0.153
Se 2i 0.396 0.643 0.959
Se 2i 0.193 0.634 0.935
Se 2i 0.151 0.594 0.748
Se 2i 0.117 0.401 0.672
Se 2i 0.308 0.375 0.658
Se 2i 0.249 0.190 0.673
Se 2i 0.244 0.060 0.505
Se 2i 0.049 0.023 0.404
Se 2i 0.083 0.099 0.280
Se 2i 0.119 0.291 0.383
Se 2i 0.315 0.333 0.468
Br 2i 0.859 0.439 0.513
Br 2i 0.604 0.405 0.625
Br 2i 0.533 0.115 0.448
Br 2i 0.774 0.157 0.326
Br 2i 0.570 0.329 0.343
Br 2i 0.816 0.241 0.620
Br 2i 0.800 0.898 0.112
Br 2i 0.988 0.724 0.145
Br 2i 0.886 0.539 0.870
Br 2i 0.693 0.702 0.831
Br 2i 0.680 0.618 0.048
Br 2i 0.001 0.832 0.939
Ta has 6 Br at 2.48–2.62 Å; Se has 2 to 7 Br at 3.30–4.78 Å; Se–Se contacts of 2.26 Å.

The relaxation of Ta2Se17Br12 on the coarser k-mesh, printed by the script:
step    energy/eV  volume/Å³  force/(eV/Å)  pressure/GPa  cycles
   1  -1023.02645    2175.24        0.3015        -0.947       9
   2  -1023.29939   2132.019        0.2913        -0.865      11
   3  -1023.66901   2078.193        0.2492        -0.745      10
   4  -1023.91647   2032.561        0.2237        -0.617      10
   5  -1024.15811   1984.544        0.1699        -0.451      10
   6  -1024.29838   1938.274        0.1185        -0.239      10
   7  -1024.33923   1888.825        0.0774          0.06      10
   8  -1024.34761   1891.265        0.0911         0.054      11
   9  -1024.35432   1901.748        0.0443        -0.007      10
  10  -1024.35873   1900.082        0.0469         0.015       9
  11  -1024.36191   1896.243        0.0342         0.016       9
  12  -1024.27266   1896.243         0.083         0.031       9
  13  -1024.24359   1934.415        0.0936        -0.204      10
  14  -1024.29142   1895.297        0.0605         0.014      10
  15  -1024.29754    1898.28        0.0219         0.025       9

VASP's OSZICAR for Ta2Se17Br12, on the final 2×2×2 k-mesh:
       N       E                     dE             d eps       ncg     rms          rms(c)
DAV:   1    -0.102567806585E+04   -0.10257E+04   -0.11771E+01  4770   0.884E+00    0.807E+01
DAV:   2    -0.102428383139E+04    0.13942E+01   -0.24010E+00  5250   0.356E+00    0.430E+01
DAV:   3    -0.102447707663E+04   -0.19325E+00   -0.58452E-01  4995   0.203E+00    0.118E+01
DAV:   4    -0.102428656905E+04    0.19051E+00   -0.24725E-01  5220   0.115E+00    0.145E+00
DAV:   5    -0.102429807816E+04   -0.11509E-01   -0.64390E-02  5040   0.429E-01    0.141E+00
DAV:   6    -0.102429772613E+04    0.35204E-03   -0.70750E-03  5295   0.136E-01    0.446E-01
DAV:   7    -0.102429748684E+04    0.23928E-03   -0.13213E-03  5445   0.764E-02    0.228E-01
DAV:   8    -0.102429752256E+04   -0.35721E-04   -0.49128E-04  5235   0.341E-02    0.652E-02
DAV:   9    -0.102429751818E+04    0.43890E-05   -0.35110E-05  3285   0.129E-02
   1 F= -.10242975E+04 E0= -.10242975E+04  d E =-.376920E-44

SeBr4, as DFT relaxed it:
C2/c; a 17.131, b 10.458, c 15.415, α 90.0, β 116.7, γ 90.0
Se 8f 0.501 0.731 0.892
Se 8f 0.360 0.022 0.681
Br 8f 0.619 0.745 0.050
Br 8f 0.500 0.504 0.874
Br 8f 0.874 0.752 0.693
Br 8f 0.500 0.007 0.626
Br 8f 0.613 0.747 0.563
Br 8f 0.257 0.019 0.513
Br 8f 0.629 0.749 0.815
Br 8f 0.257 0.006 0.746
Se has 3 Br at 2.37–2.42 Å.

The relaxation of SeBr4 on the coarser k-mesh, printed by the script:
step   energy/eV  volume/Å³  force/(eV/Å)  pressure/GPa  cycles
   1  -536.88294   1449.059        0.2253        -0.752       8
   2  -537.03468   1420.269         0.227        -0.708      10
   3  -537.29257   1372.533        0.2174         -0.63       9
   4  -537.52891    1324.09        0.1896        -0.501       9
   5  -537.69389   1281.971        0.1475        -0.333       9
   6  -537.77765   1241.256        0.0666        -0.069       9
   7  -537.78272   1233.798         0.017         0.005       9

VASP's OSZICAR for SeBr4, on the final 3×3×2 k-mesh:
       N       E                     dE             d eps       ncg     rms          rms(c)
DAV:   1    -0.537779875813E+03   -0.53778E+03   -0.48902E+00  3712   0.671E+00    0.992E-01
DAV:   2    -0.537761141480E+03    0.18734E-01   -0.11858E-01  4200   0.106E+00    0.502E-01
DAV:   3    -0.537766080465E+03   -0.49390E-02   -0.55508E-02  4216   0.480E-01    0.255E-01
DAV:   4    -0.537766094724E+03   -0.14259E-04   -0.60348E-03  4008   0.229E-01    0.150E-01
DAV:   5    -0.537766682460E+03   -0.58774E-03   -0.25362E-03  3982   0.131E-01    0.272E-02
DAV:   6    -0.537766670069E+03    0.12391E-04   -0.13543E-04  4176   0.248E-02    0.203E-02
DAV:   7    -0.537766665121E+03    0.49478E-05   -0.36754E-05  3192   0.166E-02
   1 F= -.53776667E+03 E0= -.53776667E+03  d E =-.253919E-20

TaSe2Br6, as DFT relaxed it:
P-1; a 6.726, b 7.034, c 12.016, α 83.8, β 81.3, γ 82.7
Ta 2i 0.802 0.341 0.807
Se 2i 0.290 0.144 0.530
Se 2i 0.428 0.851 0.609
Br 2i 0.920 0.252 0.989
Br 2i 0.975 0.020 0.724
Br 2i 0.121 0.486 0.727
Br 2i 0.304 0.565 0.397
Br 2i 0.501 0.834 0.144
Br 2i 0.381 0.351 0.139
Ta has 6 Br at 2.43–2.65 Å; Se has 3 or 5 Br at 3.03–3.66 Å.

The relaxation of TaSe2Br6 on the coarser k-mesh, printed by the script:
step   energy/eV  volume/Å³  force/(eV/Å)  pressure/GPa  cycles
   1  -327.72753    613.533        0.2152        -0.834      10
   2  -327.77485    601.336         0.216        -0.722      12
   3  -327.84085      584.7        0.1613        -0.481      11
   4  -327.88293     571.04        0.1171        -0.239      11
   5  -327.90739    559.812        0.0804         0.007      11
   6  -327.91301    550.602        0.0467           0.1      11
   7  -327.91756    552.814        0.0332         0.102      11
   8  -327.91839    555.012        0.0183         0.012      12

VASP's OSZICAR for TaSe2Br6, on the final 4×4×2 k-mesh:
       N       E                     dE             d eps       ncg     rms          rms(c)
DAV:   1    -0.328046133140E+03   -0.32805E+03   -0.37898E+00  3628   0.902E+00    0.524E+01
DAV:   2    -0.327925163202E+03    0.12097E+00   -0.24499E-01  4128   0.212E+00    0.308E+01
DAV:   3    -0.327961768404E+03   -0.36605E-01   -0.14920E-01  4152   0.187E+00    0.470E+00
DAV:   4    -0.327921481833E+03    0.40287E-01   -0.60985E-02  4008   0.102E+00    0.911E-01
DAV:   5    -0.327921492281E+03   -0.10448E-04   -0.18300E-02  4254   0.517E-01    0.177E-01
DAV:   6    -0.327921720630E+03   -0.22835E-03   -0.46426E-03  3992   0.218E-01    0.254E-01
DAV:   7    -0.327921668094E+03    0.52536E-04   -0.50932E-04  4326   0.759E-02    0.395E-01
DAV:   8    -0.327921679432E+03   -0.11338E-04   -0.93149E-05  3936   0.335E-02    0.513E-02
DAV:   9    -0.327921677436E+03    0.19956E-05   -0.11496E-05  2862   0.969E-03
   1 F= -.32792168E+03 E0= -.32792168E+03  d E =-.130810E-39

Se7Br2, as DFT relaxed it:
P-1; a 4.376, b 7.886, c 8.450, α 64.6, β 77.6, γ 87.3
Se 1f 0.500 0.000 0.500
Se 2i 0.486 0.483 0.748
Se 2i 0.729 0.739 0.766
Se 2i 0.630 0.234 0.990
Br 2i 0.145 0.136 0.698
Se has 2 or 3 Br at 2.58–3.96 Å.

The relaxation of Se7Br2 on the coarser k-mesh, printed by the script:
step   energy/eV  volume/Å³  force/(eV/Å)  pressure/GPa  cycles
   1  -125.50044    286.418        0.1646         -1.16       9
   2  -125.53522    280.707        0.1696         -1.05       9
   3  -125.58975    271.344        0.1311        -0.776      10
   4  -125.62286    262.204        0.0876        -0.377      10
   5  -125.63002    255.559         0.033         0.126       9
   6  -125.62937     255.56        0.0454         0.141       9
   7  -125.63174    257.277         0.012        -0.031      10
   8  -125.63178    256.935        0.0091         0.011       9

VASP's OSZICAR for Se7Br2, on the final 6×3×3 k-mesh:
       N       E                     dE             d eps       ncg     rms          rms(c)
DAV:   1    -0.125662049419E+03   -0.12566E+03   -0.11190E+00  2412   0.627E+00    0.741E-01
DAV:   2    -0.125633375891E+03    0.28674E-01   -0.10814E-01  2686   0.189E+00    0.368E-01
DAV:   3    -0.125630760584E+03    0.26153E-02   -0.42729E-02  2810   0.965E-01    0.164E-01
DAV:   4    -0.125631765804E+03   -0.10052E-02   -0.11293E-02  2694   0.474E-01    0.107E-01
DAV:   5    -0.125631919969E+03   -0.15417E-03   -0.86888E-04  2820   0.185E-01    0.249E-02
DAV:   6    -0.125631887148E+03    0.32822E-04   -0.11416E-04  2728   0.761E-02    0.747E-03
DAV:   7    -0.125631893714E+03   -0.65666E-05   -0.50032E-05  2888   0.348E-02    0.586E-03
DAV:   8    -0.125631893044E+03    0.66987E-06   -0.22764E-06  1616   0.897E-03
   1 F= -.12563189E+03 E0= -.12563189E+03  d E =-.552144E-11

Se, as DFT relaxed it:
P3221; a 4.321, b 4.321, c 5.025, α 90.0, β 90.0, γ 120.0
Se 3b 0.227 0.000 0.167
Se has 2 neighbours at 2.39 Å.

The relaxation of Se on the coarser k-mesh, printed by the script:
step  energy/eV  volume/Å³  force/(eV/Å)  pressure/GPa  cycles
   1  -42.43173     93.942        0.1435        -0.918       8
   2  -42.44611     92.073        0.1413        -0.785      10
   3  -42.48799      84.55        0.1591        -0.016      11
   4  -42.49432     79.294        0.0917         0.729      10
   5   -42.4967     81.234        0.0034         0.011      10

VASP's OSZICAR for Se, on the final 9×9×7 k-mesh:
       N       E                     dE             d eps       ncg     rms          rms(c)
DAV:   1    -0.424946337208E+02   -0.42495E+02   -0.27271E-01  3408   0.328E+00    0.180E-01
DAV:   2    -0.424967003048E+02   -0.20666E-02   -0.12193E-02  4392   0.531E-01    0.134E-01
DAV:   3    -0.424969754998E+02   -0.27519E-03   -0.60972E-04  3792   0.162E-01    0.247E-02
DAV:   4    -0.424969859569E+02   -0.10457E-04   -0.82491E-05  4392   0.472E-02    0.141E-02
DAV:   5    -0.424969899568E+02   -0.39999E-05   -0.12742E-05  3912   0.255E-02    0.354E-03
DAV:   6    -0.424969902246E+02   -0.26774E-06   -0.15070E-06  3768   0.547E-03
   1 F= -.42496990E+02 E0= -.42496990E+02  d E =-.401412E-13
